# Optical properties: ErAs3O9, polymorph S6

The nominal charges in ErAs3O9 are Er +3, As +5 and O -2.

Optical properties of ErAs3O9 in polymorph S6
Structure: S6 (P-3m1), 52 atoms
4f electrons kept in the core: Er
Method: independent electrons in r²SCAN+rVV10, shifted by 1.33 eV to HSE06's gap
Left out: excitons, local fields (not in the ±; a field response has them), transitions that need a phonon, spin–orbit coupling in the spectrum, bands over 25 eV up


VASP, static dielectric tensor before the shift
     E(ev)        X           Y           Z          XY          YZ          ZX
    0.000000    3.712226    3.712226    3.484352   -0.000000   -0.000000   -0.000000

VASP, HSE06's levels at the band edges (eV)
 k-point     4 :       0.5000    0.0000    0.5000
  band No.  band energies     occupation
    215       1.0717      2.00000
    216       1.1413      2.00000
    217       7.3523      0.00000
    218       7.5053      0.00000
 k-point     1 :       0.0000    0.0000    0.0000
  band No.  band energies     occupation
    215       1.0316      2.00000
    216       1.0316      2.00000
    217       6.5822      0.00000
    218       7.4591      0.00000

Direct transitions in r²SCAN+rVV10, with oscillator strengths f along x, y, z
lowest: 4.200 eV at Γ, (O p 95%) → (As s 33%, O p 30% and O s 24%), f = 0.1344, 0.1344, 0.0000

First and highest prominent peaks of the mean ε₂ below 16 eV
7.48 eV: 2.58, O p → O p 36% and O p → As s 26%
12.24 eV: 5.78, O p → As p 23% and O p → O p 19%

Colour of daylight after 10 µm (CIELAB)
after the shift: L* 100, a* 0, b* 0
with no shift: L* 100, a* 0, b* 0

Values (± is the change between k-meshes, and at least the last digit)
Gap in r²SCAN+rVV10 (eV): 4.11
Gap in HSE06 (eV): 5.44 ± 0.02
Least direct gap after the shift (eV): 5.53 ± 0.02
Mean electronic permittivity after the shift: 3.34 ± 0.01
Most that the missing bands could add to it, by the sum rule: 0.85
Mean permittivity with no shift: 3.64
Mean index at 589 nm: 1.851 ± 0.004
Birefringence at 589 nm without local fields: 0.056 ± 0.001
Abbe number: 51 ± 1
Energy at which absorption first reaches 1 per µm (eV): 5.83 ± 0.08
Absorption 0.5 eV above the least direct gap (1/µm): 2.8 ± 0.7
Exciton's radius in the hydrogen model (Å): 4.1 (under the model's least radius, 8; binding: no value)



Wall time and hardware
Rough PBE steps, only to start the orbitals (for the spectrum), in VASP at 600 eV, 52 atoms of S6 (P-3m1), 6 k-points, 270 bands: 661 s on 60 CPU cores (Intel(R) Xeon(R) Processor)
r²SCAN+rVV10, self-consistent (for the spectrum), in VASP at 600 eV, 52 atoms of S6 (P-3m1), 6 k-points, 270 bands: 822 s on 60 CPU cores (Intel(R) Xeon(R) Processor)
r²SCAN+rVV10, dielectric function at the held density (for the spectrum), in VASP at 600 eV, 52 atoms of S6 (P-3m1), 6 k-points, 390 bands: 200 s on 60 CPU cores (Intel(R) Xeon(R) Processor)
r²SCAN+rVV10, dielectric function at the held density (for the spectrum), in VASP at 600 eV, 52 atoms of S6 (P-3m1), 9 k-points, 390 bands: 175 s on 60 CPU cores (Intel(R) Xeon(R) Processor)
r²SCAN+rVV10, dipoles at single k-points at the held density (for the spectrum), in VASP at 600 eV, 52 atoms of S6 (P-3m1), 2 k-points, 300 bands: 687 s on 60 CPU cores (Intel(R) Xeon(R) Processor)
Rough PBE steps, only to start the orbitals (for HSE06's gap), in VASP at 500 eV, 52 atoms of S6 (P-3m1), 4 k-points, 270 bands: 89 s on 60 CPU cores (AMD EPYC)
r²SCAN, self-consistent (for HSE06's gap), in VASP at 500 eV, 52 atoms of S6 (P-3m1), 4 k-points, 270 bands: 60 s on 60 CPU cores (AMD EPYC)
r²SCAN, continued with the band edges' points (for HSE06's gap), in VASP at 500 eV, 52 atoms of S6 (P-3m1), 5 k-points, 264 bands: 83 s on 60 CPU cores (AMD EPYC)
HSE06, self-consistent from converged r²SCAN orbitals (for HSE06's gap), in VASP at 500 eV, 52 atoms of S6 (P-3m1), 5 k-points, 240 bands: 1887 s on 60 CPU cores (AMD EPYC)
Rough PBE steps, only to start the orbitals (for the error bar of HSE06's gap), in VASP at 500 eV, 52 atoms of S6 (P-3m1), 2 k-points, 270 bands: 25 s on 60 CPU cores (Intel(R) Xeon(R) Processor)
r²SCAN, self-consistent (for the error bar of HSE06's gap), in VASP at 500 eV, 52 atoms of S6 (P-3m1), 2 k-points, 270 bands: 32 s on 60 CPU cores (Intel(R) Xeon(R) Processor)
r²SCAN, continued with the band edges' points (for the error bar of HSE06's gap), in VASP at 500 eV, 52 atoms of S6 (P-3m1), 3 k-points, 265 bands: 57 s on 60 CPU cores (Intel(R) Xeon(R) Processor)
HSE06, self-consistent from converged r²SCAN orbitals (for the error bar of HSE06's gap), in VASP at 500 eV, 52 atoms of S6 (P-3m1), 3 k-points, 240 bands: 450 s on 60 CPU cores (Intel(R) Xeon(R) Processor)

Further known sources of error: the limited number of empty bands.
